# The study of a defect for S1: Ga3CoCl6

Its self-consistent runs, the preliminary ones and those for corrections included. Energies and band edges depend on the cutoff and k-points, and different programs and functionals share no zero. A gap that is reported also takes in k-points off these meshes
| Program | Functional | Cutoff (eV) | Cell | Å³/atom | k-points | Energy (eV) | Band edges on its mesh (eV) | Pressure (GPa) | Largest force (eV/Å) |
| --- | --- | --- | --- | --- | --- | --- | --- | --- | --- |
| Our DFT code | r2scan+rvv10 | 500 | Co1Ga3Cl6 | 21.218 | 12 | −23005.64184 | 4.8809 6.9777 | −0.077 | 0.0415 |
| Our DFT code | r2scan+rvv10 | 500 | Co1Ga3Cl6 | 21.204 | 12 | −23005.64199 | 4.8862 6.9909 | 0.003 | 0.0071 |
| Our DFT code | r2scan+rvv10 | 500 | Co1Ga3Cl6 | 21.204 | 34 | −23005.64203 | 4.9080 6.9688 | 0.003 | 0.0071 |
| Our DFT code | r2scan (the frozen core as stored) | 500 | Co1Ga3Cl6 | 21.204 | 12 | −23013.85934 | 4.8939 7.0024 | 0.903 | 0.0291 |
| Our DFT code | r2scan (the frozen core as stored) | 500 | Co1Ga3Cl6 | 21.204 | 34 | −23013.85938 | 4.9153 6.9805 | 0.903 | 0.0291 |
| Our DFT code | r2scan (the frozen core as stored) | 500 | Co1Ga3Cl6 | 21.204 | 34 | −23013.85938 | 4.9153 6.9805 |  |  |
| Our DFT code | hse06 (the frozen core as stored) | 500 | Co1Ga3Cl6 | 21.204 | 12 | −22964.41512 | 4.1080 7.4999 |  |  |
| Our DFT code | r2scan (the frozen core as stored) | 500 | Co1Ga3Cl6 | 21.204 | 19 | −23013.85936 | 4.9092 7.0099 | 0.903 | 0.0291 |
| VASP | r2scan | 330 | Co1Ga3Cl6 | 21.204 | 19 | −94.07141 |  | 0.855 | 0.0266 |
| VASP | r2scan+rvv10 | 330 | Co1Ga3Cl6 | 21.204 | 19 | −91.44066 |  | −0.037 | 0.0194 |
| Our DFT code | r2scan | 500 | Co1Ga3Cl6 | 21.204 | 12 | −23013.86236 | 4.9004 7.0100 | 0.932 | 0.0261 |
| Our DFT code | r2scan | 500 | Co1Ga3Cl6 | 21.204 | 34 | −23013.86241 | 4.9219 6.9880 | 0.932 | 0.0261 |
| Our DFT code | r2scan | 500 | Co1Ga3Cl6 | 21.204 | 12 | −23013.86236 | 4.9004 7.0100 |  |  |
| Our DFT code | r2scan | 500 | Co1Ga3Cl6 | 21.204 | 19 | −23013.86238 | 4.9157 7.0174 |  |  |
| VASP | r2scan+rvv10 (spin) | 330 | Co2 | 10.612 | 198 | −26.03364 |  | −2.533 | 0.0000 |
| VASP | r2scan+rvv10 | 330 | Ga4 | 19.199 | 120 | −44.13438 |  | −0.975 | 0.0070 |
| VASP | r2scan+rvv10 | 330 | Ge2 | 22.843 | 47 | −27.56867 |  | −0.313 | 0.0000 |
| Our DFT code | r2scan+rvv10 (spin) | 500 | Ga2Cl4 | 33.356 | 26 | −11916.65115 | −0.1235 3.7615 | −0.588 | 0.0871 |
| Our DFT code | r2scan+rvv10 | 500 | Ga2Cl4 | 26.159 | 19 | −11916.90236 | 1.7986 5.6403 | −0.012 | 0.0169 |
| Our DFT code | r2scan+rvv10 | 500 | Ga2Cl4 | 26.079 | 23 | −11916.90303 | 1.8042 5.7314 | −0.008 | 0.0095 |
| Our DFT code | r2scan+rvv10 | 500 | Ga2Cl4 | 26.079 | 127 | −11916.90329 | 1.8493 5.6545 | −0.009 | 0.0094 |
| Our DFT code | r2scan+rvv10 (spin) | 500 | Ga1Co1 | 11.534 | 28 | −8920.13918 |  | −0.843 | 0.0000 |
| Our DFT code | r2scan+rvv10 (spin) | 500 | Ga1Co1 | 11.468 | 70 | −8920.13181 |  | 0.001 | 0.0000 |
| Our DFT code | r2scan+rvv10 | 420 | Ga1Co1 | 11.468 | 110 | −8920.10959 |  | −1.205 | 0.0000 |
| Our DFT code | r2scan+rvv10 (spin) | 420 | Ga1Co1 | 11.468 | 110 | −8920.12429 |  | 0.123 | 0.0000 |
| Our DFT code | r2scan+rvv10 (spin) | 420 | Ga2Co2 | 11.468 | 56 | −17840.21717 |  | −1.262 | 0.0000 |
| Our DFT code | r2scan+rvv10 (spin) | 420 | Ga1Co1 | 11.468 | 112 | −8920.12599 |  | −0.006 | 0.0000 |
| Our DFT code | r2scan+rvv10 (spin) | 420 | Ga2Co2 | 11.468 | 175 | −17840.31564 |  | 0.679 | 0.0000 |
| Our DFT code | r2scan+rvv10 (spin) | 420 | Ga1Co1 | 11.468 | 140 | −8920.12529 |  | 0.173 | 0.0000 |
| Our DFT code | r2scan+rvv10 (spin) | 420 | Ga2Co2 | 11.468 | 150 | −17840.29085 |  | 0.983 | 0.0000 |
| Our DFT code | r2scan+rvv10 (spin) | 420 | Ga4Co4 | 11.468 | 98 | −35680.43563 |  | −1.270 | 0.0000 |
| Our DFT code | r2scan+rvv10 (spin) | 500 | Ga2Co2 | 11.523 | 40 | −17840.33181 |  | 0.110 | 0.0000 |
| Our DFT code | r2scan+rvv10 (spin) | 500 | Ga2Co2 | 11.523 | 400 | −17840.33892 |  | 0.045 | 0.0000 |
| Our DFT code | r2scan+rvv10 (spin) | 500 | Ga4Co2Cl16 | 29.032 | 8 | −42770.47238 | 0.8080 2.5651 | −0.740 | 0.1157 |
| Our DFT code | r2scan+rvv10 (spin) | 500 | Ga4Co2Cl16 | 24.661 | 7 | −42770.84629 | 2.3510 4.0778 | 0.019 | 0.0118 |
| Our DFT code | r2scan+rvv10 | 420 | Ga4Co2Cl16 | 24.661 | 7 | −42767.42458 |  | −1.517 | 0.5886 |
| Our DFT code | r2scan+rvv10 (spin) | 420 | Ga4Co2Cl16 | 24.661 | 7 | −42770.80958 | 2.3519 4.0783 | 0.019 | 0.0115 |
| Our DFT code | r2scan+rvv10 (spin) | 420 | Ga4Co2Cl16 | 24.661 | 7 | −42770.81079 | 2.2684 4.0989 | 0.017 | 0.0113 |
| Our DFT code | r2scan+rvv10 (spin) | 500 | Ga4Co2Cl16 | 24.661 | 24 | −42770.84786 | 2.2660 4.0979 | 0.017 | 0.0116 |
| Our DFT code | r2scan+rvv10 (spin) | 420 | Ga4Co2Cl16 | 29.032 | 13 | −42770.43511 | 0.8104 2.5658 | −0.739 | 0.1162 |
| Our DFT code | r2scan+rvv10 (spin) | 420 | Ga4Co2Cl16 | 29.032 | 13 | −42770.43591 | 0.7323 2.5919 | −0.740 | 0.1167 |
| Our DFT code | r2scan+rvv10 (spin) | 500 | Ga4Cl12 | 29.796 | 10 | −28171.55034 | −0.3748 4.3876 | −0.712 | 0.0875 |
| Our DFT code | r2scan+rvv10 | 500 | Ga4Cl12 | 26.620 | 6 | −28171.70694 | 0.7089 5.3470 | −0.053 | 0.0241 |
| Our DFT code | r2scan+rvv10 | 500 | Ga4Cl12 | 26.452 | 8 | −28171.70876 | 0.7711 5.4057 | −0.010 | 0.0065 |
| Our DFT code | r2scan+rvv10 | 500 | Ga4Cl12 | 26.452 | 33 | −28171.70930 | 0.7877 5.4056 | −0.011 | 0.0062 |
| Our DFT code | r2scan+rvv10 (spin) | 500 | Co4Ge4 | 12.868 | 24 | −37730.00779 |  | 0.134 | 0.2056 |
| Our DFT code | r2scan+rvv10 (spin) | 500 | Co4Ge4 | 12.743 | 36 | −37730.13553 |  | −0.011 | 0.0225 |
| Our DFT code | r2scan+rvv10 | 420 | Co4Ge4 | 12.743 | 69 | −37729.78004 |  | −2.107 | 0.2418 |
| Our DFT code | r2scan+rvv10 (spin) | 420 | Co4Ge4 | 12.743 | 69 | −37730.11738 |  | 0.091 | 0.0200 |
| Our DFT code | r2scan+rvv10 (spin) | 420 | Co4Ge4 | 12.743 | 69 | −37730.29463 | 16.2360 16.4323 | 1.537 | 0.1354 |
| Our DFT code | r2scan+rvv10 (spin) | 420 | Co4Ge4 | 12.743 | 69 | −37730.23569 | 15.8862 15.9446 | 0.388 | 0.1177 |
| Our DFT code | r2scan+rvv10 (spin) | 420 | Co4Ge4 | 12.743 | 95 | −37730.07704 |  | 0.090 | 0.0493 |
| Our DFT code | r2scan+rvv10 (spin) | 420 | Co8Ge8 | 12.743 | 54 | −75459.56727 |  | −1.654 | 0.2115 |
| Our DFT code | r2scan+rvv10 (spin) | 420 | Co8Ge8 | 12.743 | 53 | −75459.56773 |  | −1.675 | 0.1998 |
| Our DFT code | r2scan+rvv10 (spin) | 500 | Co4Ge4 | 12.908 | 24 | −37730.35072 | 15.7811 16.1783 | 0.066 | 0.0109 |
| Our DFT code | r2scan+rvv10 (spin) | 500 | Co4Ge4 | 12.908 | 75 | −37730.35186 | 15.9749 16.1700 | 0.073 | 0.0106 |
| Our DFT code | r2scan+rvv10 (spin) | 500 | Ge1Co6Ga5 | 11.648 | 22 | −54033.10550 |  | −1.932 | 0.0456 |
| Our DFT code | r2scan+rvv10 (spin) | 500 | Ge1Co6Ga5 | 11.547 | 28 | −54033.04822 |  | −0.060 | 0.0184 |
| Our DFT code | r2scan+rvv10 | 420 | Ge1Co6Ga5 | 11.547 | 50 | −54032.56597 |  | −2.148 | 0.0220 |
| Our DFT code | r2scan+rvv10 (spin) | 420 | Ge1Co6Ga5 | 11.547 | 50 | −54033.02145 |  | −0.072 | 0.0252 |
| Our DFT code | r2scan+rvv10 (spin) | 420 | Ge1Co6Ga5 | 11.547 | 50 | −54033.08265 |  | 0.274 | 0.0639 |
| Our DFT code | r2scan+rvv10 (spin) | 420 | Ge1Co6Ga5 | 11.547 | 50 | −54033.08349 |  | 0.255 | 0.0626 |
| Our DFT code | r2scan+rvv10 (spin) | 420 | Ge1Co6Ga5 | 11.547 | 50 | −54032.97121 |  | 0.058 | 0.1217 |
| Our DFT code | r2scan+rvv10 (spin) | 420 | Ge2Co12Ga10 | 11.547 | 33 | −108065.51894 |  | 0.328 | 0.1464 |
| Our DFT code | r2scan+rvv10 (spin) | 420 | Ge1Co6Ga5 | 11.547 | 51 | −54033.02987 |  | −0.277 | 0.0260 |
| Our DFT code | r2scan+rvv10 (spin) | 420 | Ge2Co12Ga10 | 11.547 | 30 | −108065.47604 |  | 0.613 | 0.2035 |
| Our DFT code | r2scan+rvv10 (spin) | 420 | Ge1Co6Ga5 | 11.547 | 60 | −54033.02311 |  | −0.169 | 0.0224 |
| Our DFT code | r2scan+rvv10 (spin) | 500 | Ge1Co6Ga5 | 11.575 | 28 | −54033.13865 |  | 0.047 | 0.0333 |
| Our DFT code | r2scan+rvv10 (spin) | 500 | Ge1Co6Ga5 | 11.575 | 116 | −54033.17085 |  | −0.024 | 0.0277 |

Its other runs
| Program | Run | Functional | Cutoff or basis | Atoms | k-mesh | Charge | Energy (eV) | Levels round the gap (eV) |
| --- | --- | --- | --- | --- | --- | --- | --- | --- |
| VASP | supercell | pbesol | 300 eV | 50 | one point |  | −193.40820 | 2.043 2.057 3.710 3.761 |
| VASP | supercell | pbesol | 300 eV | 50 | one point | +1 | −196.82334 | 2.156 2.160 3.220 3.621 |
| VASP | supercell | pbesol | 300 eV | 50 | one point | -1 | −190.20922 | 2.361 3.405 3.723 3.878 |
| VASP | supercell | pbesol | 300 eV | 50 | one point | -1 | −190.21566 | 2.317 3.286 3.727 3.857 |
| VASP | supercell | pbesol | 300 eV | 50 | one point | -1 | −190.21701 | 2.312 3.241 3.723 3.852 |
| VASP | supercell | pbesol | 300 eV | 50 | one point | -1 | −190.20428 | 2.369 3.388 3.726 3.885 |
| VASP | supercell | pbesol | 300 eV | 50 | one point | -1 | −190.20935 | 2.344 3.371 3.731 3.881 |
| VASP | supercell | pbesol | 300 eV | 50 | one point |  | −193.75190 | 2.098 2.922 3.711 3.797; 2.158 2.253 3.666 3.787 |
| VASP | supercell | pbesol | 300 eV | 50 | one point |  | −193.74440 | 2.096 2.916 3.721 3.791; 2.163 2.274 3.672 3.780 |
| VASP | supercell | pbesol | 300 eV | 50 | one point |  | −193.75125 | 2.096 2.915 3.712 3.796; 2.156 2.258 3.660 3.785 |
| VASP | supercell | r2scan+rvv10 | 330 eV | 50 | one point |  | −457.25198 | 2.511 2.524 4.653 4.700 |
| VASP | supercell | r2scan+rvv10 | 330 eV | 50 | one point | +1 | −462.34604 | 2.593 2.605 4.052 4.473 |
| VASP | supercell | r2scan+rvv10 | 330 eV | 50 | one point | -1 | −454.20981 | 2.839 3.896 4.604 4.729 |
| VASP | supercell | r2scan+rvv10 | 330 eV | 50 | one point |  | −458.71916 | 2.541 3.288 4.473 4.683; 2.628 2.795 4.677 4.784 |
| VASP | supercell | pbesol | 300 eV | 50 | one point |  | −193.40778 | 2.040 2.054 3.709 3.760 |
